# A search for the easiest hydrolysis for S2: Sr3V5F26

Its self-consistent runs, the preliminary ones and those for corrections included. Energies and band edges depend on the cutoff and k-points, and different programs and functionals share no zero
| Program | Functional | Cutoff (eV) | Cell | Å³/atom | k-points | Energy (eV) | Pressure (GPa) | Largest force (eV/Å) |
| --- | --- | --- | --- | --- | --- | --- | --- | --- |
| VASP | r2scan+rvv10 (spin) | 500 | V2F8 | 12.833 | 16 | −85.36349 |  | 0.4376 |
| VASP | r2scan+rvv10 (spin) | 600 | V2F8 | 11.940 | 10 | −85.44830 | 0.028 | 0.0085 |
| VASP | r2scan+rvv10 | 500 | V2F8 | 11.940 | 16 | −84.23731 |  | 0.2107 |
| VASP | r2scan+rvv10 (spin) | 500 | V2F8 | 11.940 | 16 | −85.43531 |  | 0.0118 |
| VASP | r2scan+rvv10 (spin) | 500 | V2F8 | 11.940 | 16 | −85.44695 |  | 0.0306 |
| VASP | r2scan+rvv10 (spin) | 500 | V4F16 | 11.940 | 8 | −170.87927 |  | 0.0228 |
| VASP | r2scan+rvv10 (spin) | 500 | V2F8 | 11.940 | 16 | −85.42981 |  | 0.0278 |
| VASP | r2scan+rvv10 (spin) | 500 | V4F16 | 11.940 | 8 | −170.90256 |  | 0.0377 |
| VASP | r2scan+rvv10 (spin) | 500 | V4F16 | 11.940 | 10 | −170.87144 |  | 0.0353 |
| VASP | r2scan+rvv10 (spin) | 500 | V2F8 | 11.940 | 16 | −85.43473 |  | 0.0121 |
| VASP | r2scan+rvv10 (spin) | 600 | V4F16 | 11.940 | 30 | −170.92324 | −0.016 | 0.0388 |
| VASP | r2scan+rvv10 (spin) | 500 | Sr1V1F6 | 12.629 | 12 | −81.25914 |  | 0.1935 |
| VASP | r2scan+rvv10 (spin) | 600 | Sr1V1F6 | 12.429 | 12 | −81.28409 | −0.035 | 0.0107 |
| VASP | r2scan+rvv10 (spin) | 600 | Sr1V1F6 | 12.429 | 60 | −81.28407 | 0.029 | 0.0108 |
| VASP | r2scan+rvv10 | 500 | Sr1V1F6 | 12.429 | 17 | −80.59653 |  | 0.1097 |
| VASP | r2scan+rvv10 (spin) | 500 | Sr1V1F6 | 12.429 | 17 | −81.26892 |  | 0.0099 |
| VASP | r2scan+rvv10 (spin) | 500 | Sr2V2F12 | 12.429 | 10 | −162.53605 |  | 0.0127 |
| VASP | r2scan+rvv10 (spin) | 500 | Sr2V2F12 | 12.429 | 24 | −162.54084 |  | 0.0145 |
| VASP | r2scan+rvv10 (spin) | 500 | Sr1V1F6 | 12.429 | 23 | −81.26947 |  | 0.0100 |
| VASP | r2scan+rvv10 (spin) | 600 | Sr1V1F6 | 12.429 | 38 | −81.28400 | 0.035 | 0.0108 |
| VASP | r2scan+rvv10 | 600 | O1H2 | 650.000 | 1 | −15.06425 | −0.002 | 0.0013 |
| VASP | r2scan+rvv10 | 600 | O1H2 | 650.000 | 1 | −15.06427 | −0.002 | 0.0012 |
| VASP | r2scan+rvv10 | 600 | F1H1 | 975.000 | 1 | −9.02222 | 0.001 | 0.0002 |
| VASP | r2scan+rvv10 (spin) | 500 | V2F4O2 | 12.279 | 17 | −78.76924 |  | 0.4176 |
| VASP | r2scan+rvv10 (spin) | 600 | V2F4O2 | 11.636 | 17 | −78.82750 | −0.086 | 0.0103 |
| VASP | r2scan+rvv10 (spin) | 600 | V2F4O2 | 11.636 | 68 | −78.82804 | −0.034 | 0.0116 |
| VASP | r2scan+rvv10 | 500 | V2F4O2 | 11.636 | 33 | −77.73116 |  | 1.0411 |
| VASP | r2scan+rvv10 (spin) | 500 | V2F4O2 | 11.636 | 33 | −78.79813 |  | 0.0304 |
| VASP | r2scan+rvv10 (spin) | 500 | V2F4O2 | 11.636 | 33 | −78.64353 |  | 0.5582 |
| VASP | r2scan+rvv10 (spin) | 500 | V4F8O4 | 11.636 | 21 | −157.61360 |  | 0.0262 |
| VASP | r2scan+rvv10 (spin) | 500 | V2F4O2 | 11.636 | 36 | −78.79958 |  | 0.0300 |
| VASP | r2scan+rvv10 (spin) | 500 | V4F8O4 | 11.636 | 21 | −157.33129 |  | 0.5430 |
| VASP | r2scan+rvv10 (spin) | 500 | V4F8O4 | 11.636 | 31 | −157.45786 |  | 0.6728 |
| VASP | r2scan+rvv10 (spin) | 500 | V2F4O2 | 11.636 | 39 | −78.79863 |  | 0.0282 |
| VASP | r2scan+rvv10 (spin) | 500 | V4F8O4 | 11.636 | 31 | −157.43569 |  | 0.6859 |
| VASP | r2scan+rvv10 (spin) | 500 | V2F4O2 | 11.636 | 39 | −78.79791 |  | 0.0302 |
| VASP | r2scan+rvv10 (spin) | 600 | V4F8O4 | 11.690 | 16 | −157.52511 | 0.001 | 0.0197 |
| VASP | r2scan+rvv10 (spin) | 500 | V2F6 | 12.526 | 17 | −74.90308 |  | 0.2037 |
| VASP | r2scan+rvv10 (spin) | 600 | V2F6 | 11.898 | 17 | −74.95946 | −0.071 | 0.0141 |
| VASP | r2scan+rvv10 (spin) | 600 | V2F6 | 11.898 | 68 | −74.95831 | 0.022 | 0.0143 |
| VASP | r2scan+rvv10 | 500 | V2F6 | 11.898 | 30 | −72.20082 |  | 0.4497 |
| VASP | r2scan+rvv10 (spin) | 500 | V2F6 | 11.898 | 30 | −74.93812 |  | 0.0146 |
| VASP | r2scan+rvv10 (spin) | 500 | V2F6 | 11.898 | 30 | −74.87389 |  | 0.0699 |
| VASP | r2scan+rvv10 (spin) | 500 | V4F12 | 11.898 | 18 | −149.87204 |  | 0.0215 |
| VASP | r2scan+rvv10 (spin) | 500 | V4F12 | 11.898 | 18 | −149.73713 |  | 0.3425 |
| VASP | r2scan+rvv10 (spin) | 500 | V4F12 | 11.898 | 18 | −149.81740 |  | 0.0912 |
| VASP | r2scan+rvv10 (spin) | 500 | V2F6 | 11.898 | 33 | −74.93649 |  | 0.0146 |
| VASP | r2scan+rvv10 (spin) | 500 | V4F12 | 11.898 | 21 | −149.82437 |  | 0.0890 |
| VASP | r2scan+rvv10 (spin) | 500 | V2F6 | 11.898 | 39 | −74.94182 |  | 0.0180 |
| VASP | r2scan+rvv10 (spin) | 600 | V4F12 | 11.986 | 11 | −149.85810 | −0.024 | 0.0220 |
| VASP | r2scan+rvv10 (spin) | 600 | V4F12 | 11.955 | 11 | −149.89908 | 0.096 | 0.0099 |
| VASP | r2scan+rvv10 (spin) | 500 | F32H24Sr4 | 9.432 | 6 | −383.59220 |  | 0.2051 |
| VASP | r2scan+rvv10 | 600 | F32H24Sr4 | 9.514 | 6 | −383.63396 | −0.015 | 0.0239 |
| VASP | r2scan+rvv10 | 600 | F32H24Sr4 | 9.514 | 8 | −383.63462 | −0.097 | 0.0246 |
| VASP | r2scan+rvv10 (spin) | 500 | V2Sr1O2F8 | 15.479 | 12 | −127.53255 |  | 1.2528 |
| VASP | r2scan+rvv10 | 600 | V2Sr1O2F8 | 14.248 | 8 | −127.69562 | −0.053 | 0.0111 |
| VASP | r2scan+rvv10 | 600 | V2Sr1O2F8 | 14.192 | 8 | −127.69622 | 0.018 | 0.0102 |
| VASP | r2scan+rvv10 | 600 | V2Sr1O2F8 | 14.192 | 42 | −127.69661 | 0.026 | 0.0093 |
